# Searches of neighbouring compositions: LiInAgAuI6

DFT here is VASP in r²SCAN+rVV10. “The potential” is a learned interatomic potential.

AgAuI2, as DFT relaxed it:
Cccm; a 12.816, b 12.863, c 6.246, α 90.0, β 90.0, γ 90.0
Ag 8h 0.500 0.803 0.750
Au 4c 0.000 0.000 0.000
Au 4d 0.500 0.000 0.500
I 8l 0.328 0.890 0.000
I 8l 0.625 0.342 0.500
Ag has 4 I at 2.91–2.93 Å; Au has 2 I at 2.59–2.63 Å.

The relaxation of AgAuI2 on the coarser k-mesh, printed by the script:
step   energy/eV  volume/Å³  force/(eV/Å)  pressure/GPa  cycles
   1  -469.97615    499.035        0.2955         1.067      10
   2  -469.99594    509.076        0.2934         0.653      14
   3  -470.03777    511.678        0.0321         0.081      11
   4  -470.04013    513.962        0.0209        -0.033      11
   5  -470.04078    514.832         0.011        -0.024      13

VASP's OSZICAR for AgAuI2, on the final 4×3×3 k-mesh:
       N       E                     dE             d eps       ncg     rms          rms(c)
DAV:   1    -0.470091186039E+03   -0.47009E+03   -0.48785E+00  4196   0.132E+01    0.651E+00
DAV:   2    -0.470077200471E+03    0.13986E-01   -0.34213E-01  5720   0.490E+00    0.523E+00
DAV:   3    -0.470081750301E+03   -0.45498E-02   -0.15698E-01  5588   0.282E+00    0.645E-01
DAV:   4    -0.470073119904E+03    0.86304E-02   -0.45369E-02  5192   0.250E+00    0.417E-01
DAV:   5    -0.470073758777E+03   -0.63887E-03   -0.67937E-03  5192   0.498E-01    0.157E-01
DAV:   6    -0.470073786024E+03   -0.27247E-04   -0.36932E-04  5608   0.198E-01    0.105E-01
DAV:   7    -0.470073814449E+03   -0.28425E-04   -0.95757E-05  4336   0.809E-02    0.330E-02
DAV:   8    -0.470073810645E+03    0.38039E-05   -0.69001E-06  2136   0.621E-02
   1 F= -.47007381E+03 E0= -.47007381E+03  d E =-.150998E-47

InAuI4, as DFT relaxed it:
P-1; a 6.024, b 7.570, c 11.967, α 81.3, β 75.7, γ 67.4
In 2i 0.246 0.708 0.286
Au 1d 0.500 0.000 0.000
Au 1a 0.000 0.000 0.000
I 2i 0.867 0.355 0.919
I 2i 0.158 0.193 0.547
I 2i 0.350 0.599 0.690
I 2i 0.637 0.955 0.780
In has 4 I at 2.67–2.86 Å; Au has 2 I at 2.59–2.60 Å.

The relaxation of InAuI4 on the coarser k-mesh, printed by the script:
step   energy/eV  volume/Å³  force/(eV/Å)  pressure/GPa  cycles
   1  -342.67045    472.467        0.2101         0.817      11
   2  -342.68102    481.978        0.2097           0.6      13
   3  -342.70224    485.809         0.012         0.011      11
   4  -342.70214    487.434        0.0051        -0.024      12

VASP's OSZICAR for InAuI4, on the final 4×4×2 k-mesh:
       N       E                     dE             d eps       ncg     rms          rms(c)
DAV:   1    -0.342749756924E+03   -0.34275E+03   -0.38180E+00  5752   0.123E+01    0.463E+00
DAV:   2    -0.342702280872E+03    0.47476E-01   -0.35059E-01  6096   0.981E+00    0.457E+00
DAV:   3    -0.342703297863E+03   -0.10170E-02   -0.11631E-01  6240   0.299E+00    0.353E+00
DAV:   4    -0.342714232014E+03   -0.10934E-01   -0.34536E-02  5336   0.418E+00    0.646E-01
DAV:   5    -0.342705069686E+03    0.91623E-02   -0.18307E-02  5584   0.346E+00    0.250E-01
DAV:   6    -0.342706073113E+03   -0.10034E-02   -0.10353E-02  6184   0.586E-01    0.251E-01
DAV:   7    -0.342706189701E+03   -0.11659E-03   -0.59070E-04  5840   0.217E-01    0.319E-01
DAV:   8    -0.342706050050E+03    0.13965E-03   -0.49530E-04  5824   0.470E-01    0.939E-02
DAV:   9    -0.342706113801E+03   -0.63751E-04   -0.53644E-04  5744   0.131E-01    0.661E-02
DAV:  10    -0.342706088293E+03    0.25509E-04   -0.24354E-05  4416   0.749E-02    0.528E-02
DAV:  11    -0.342706071883E+03    0.16409E-04   -0.17785E-05  3296   0.631E-02    0.318E-02
DAV:  12    -0.342706064908E+03    0.69753E-05   -0.65638E-05  4832   0.790E-02    0.966E-03
DAV:  13    -0.342706066003E+03   -0.10956E-05   -0.49626E-06  2616   0.266E-02
   1 F= -.34270607E+03 E0= -.34270607E+03  d E =-.100603E-13

InAgAuI5, as DFT relaxed it:
P-1; a 7.851, b 8.251, c 10.483, α 73.9, β 70.6, γ 87.7
In 2i 0.936 0.129 0.253
Ag 2i 0.225 0.362 0.787
Au 2i 0.585 0.738 0.011
I 2i 0.285 0.016 0.216
I 2i 0.438 0.499 0.238
I 2i 0.884 0.353 0.409
I 2i 0.884 0.261 0.999
I 2i 0.695 0.855 0.397
In has 4 I at 2.73–2.80 Å; Ag has 4 I at 2.82–2.97 Å; Au has 2 I at 2.57–2.59 Å.

The relaxation of InAgAuI5 on the coarser k-mesh, printed by the script:
step   energy/eV  volume/Å³  force/(eV/Å)  pressure/GPa  cycles
   1  -430.06089    599.138        0.2007         0.847      11
   2  -430.07579    611.199        0.2068         0.524      14
   3  -430.10419    613.682         0.038         0.047      12
   4  -430.10497     614.27        0.0114        -0.001      17

VASP's OSZICAR for InAgAuI5, on the final 3×3×3 k-mesh:
       N       E                     dE             d eps       ncg     rms          rms(c)
DAV:   1    -0.430124477124E+03   -0.43012E+03   -0.46012E+00  5448   0.139E+01    0.531E+00
DAV:   2    -0.430108057411E+03    0.16420E-01   -0.37502E-01  5880   0.764E+00    0.437E+00
DAV:   3    -0.430124668394E+03   -0.16611E-01   -0.29068E-01  5808   0.643E+00    0.101E+00
DAV:   4    -0.430106682116E+03    0.17986E-01   -0.90408E-02  5264   0.530E+00    0.445E-01
DAV:   5    -0.430110627547E+03   -0.39454E-02   -0.42881E-02  5944   0.107E+00    0.403E-01
DAV:   6    -0.430110132647E+03    0.49490E-03   -0.36653E-03  5144   0.107E+00    0.252E-01
DAV:   7    -0.430110305619E+03   -0.17297E-03   -0.15468E-03  5640   0.355E-01    0.727E-02
DAV:   8    -0.430110318131E+03   -0.12512E-04   -0.10214E-04  5000   0.123E-01    0.372E-02
DAV:   9    -0.430110310584E+03    0.75470E-05   -0.81528E-06  2520   0.618E-02    0.326E-02
DAV:  10    -0.430110300778E+03    0.98067E-05   -0.11203E-05  2576   0.789E-02    0.164E-02
DAV:  11    -0.430110299677E+03    0.11006E-05   -0.50374E-05  3696   0.783E-02    0.466E-03
DAV:  12    -0.430110300236E+03   -0.55930E-06   -0.92887E-06  2400   0.483E-02
   1 F= -.43011030E+03 E0= -.43011030E+03  d E =-.497059E-66

LiInAuI5, as DFT relaxed it:
P1; a 5.930, b 9.241, c 11.927, α 77.3, β 76.0, γ 89.7
Li 0.607 0.189 0.411
Li 0.414 0.572 0.801
In 0.009 0.378 0.598
In 0.203 0.000 0.215
Au 0.060 0.777 0.994
Au 0.563 0.780 0.991
I 0.455 0.743 0.222
I 0.676 0.828 0.763
I 0.657 0.312 0.800
I 0.271 0.626 0.588
I 0.050 0.497 0.999
I 0.870 0.440 0.389
I 0.474 0.245 0.198
I 0.255 0.124 0.612
I 0.846 0.930 0.414
I 0.056 0.057 0.005
Li has 4 I at 2.72–2.81 Å; In has 4 I at 2.73–2.79 Å; Au has 2 I at 2.58–2.62 Å.

The relaxation of LiInAuI5 on the coarser k-mesh, printed by the script:
step   energy/eV  volume/Å³  force/(eV/Å)  pressure/GPa  cycles
   1  -404.97084    600.676        0.2269          0.76      13
   2  -404.98586    612.769        0.2292          0.51      13
   3   -405.0144     618.05        0.0283        -0.006      13
   4  -405.01446    618.193        0.0385        -0.061      15
   5   -405.0159    617.837        0.0131        -0.013      12

VASP's OSZICAR for LiInAuI5, on the final 4×3×2 k-mesh:
       N       E                     dE             d eps       ncg     rms          rms(c)
DAV:   1    -0.405032642497E+03   -0.40503E+03   -0.41691E+00  4536   0.136E+01    0.562E+00
DAV:   2    -0.405026130131E+03    0.65124E-02   -0.33118E-01  5152   0.717E+00    0.473E+00
DAV:   3    -0.405040800240E+03   -0.14670E-01   -0.23135E-01  4968   0.580E+00    0.940E-01
DAV:   4    -0.405028320025E+03    0.12480E-01   -0.53368E-02  4992   0.399E+00    0.500E-01
DAV:   5    -0.405030433850E+03   -0.21138E-02   -0.27487E-02  5048   0.750E-01    0.427E-01
DAV:   6    -0.405030891100E+03   -0.45725E-03   -0.46758E-03  4584   0.130E+00    0.211E-01
DAV:   7    -0.405030684662E+03    0.20644E-03   -0.16000E-03  4840   0.497E-01    0.118E-01
DAV:   8    -0.405030489099E+03    0.19556E-03   -0.64484E-04  4728   0.362E-01    0.544E-02
DAV:   9    -0.405030516324E+03   -0.27225E-04   -0.34854E-04  4472   0.909E-02    0.549E-02
DAV:  10    -0.405030517503E+03   -0.11790E-05   -0.66031E-06  2296   0.378E-02
   1 F= -.40503052E+03 E0= -.40503052E+03  d E =-.690435E-14

AuI, as DFT relaxed it:
P42/ncm (origin choice 1); a 4.281, b 4.281, c 14.080, α 90.0, β 90.0, γ 90.0
Au 4c 0.750 0.250 0.750
I 4e 0.000 0.500 0.598
Au has 2 I at 2.63 Å.

The relaxation of AuI on the coarser k-mesh, printed by the script:
step   energy/eV  volume/Å³  force/(eV/Å)  pressure/GPa  cycles
   1   -295.3525    266.469         0.165         -0.93      10
   2  -295.36241    261.173        0.1794         -0.71      19
   3  -295.37025    257.198        0.0117         0.079      12
   4  -295.37051     258.07        0.0015        -0.004      13

VASP's OSZICAR for AuI, on the final 6×6×2 k-mesh:
       N       E                     dE             d eps       ncg     rms          rms(c)
DAV:   1    -0.295390157976E+03   -0.29539E+03   -0.20172E+00  3664   0.144E+01    0.632E+00
DAV:   2    -0.295388211722E+03    0.19463E-02   -0.15030E-01  5016   0.420E+00    0.434E+00
DAV:   3    -0.295387860332E+03    0.35139E-03   -0.48071E-02  4512   0.170E+00    0.604E-01
DAV:   4    -0.295385494795E+03    0.23655E-02   -0.76368E-03  4816   0.109E+00    0.247E-01
DAV:   5    -0.295385496236E+03   -0.14416E-05   -0.13336E-03  4552   0.245E-01    0.107E-01
DAV:   6    -0.295385517615E+03   -0.21379E-04   -0.85736E-05  4520   0.130E-01    0.480E-02
DAV:   7    -0.295385521193E+03   -0.35780E-05   -0.12660E-05  3064   0.341E-02    0.174E-02
DAV:   8    -0.295385522014E+03   -0.82047E-06   -0.86973E-06  2456   0.225E-02
   1 F= -.29538552E+03 E0= -.29538552E+03  d E =-.785810E-17

AgAuI4, as DFT relaxed it:
C2/c; a 17.028, b 4.477, c 13.113, α 90.0, β 124.8, γ 90.0
Ag 4e 0.000 0.212 0.750
Au 4d 0.250 0.750 0.000
I 8f 0.921 0.198 0.038
I 8f 0.176 0.588 0.298
Ag has 4 I at 2.84–2.94 Å; Au has 4 I at 2.66–2.67 Å.

The relaxation of AgAuI4 on the coarser k-mesh, printed by the script:
step   energy/eV  volume/Å³  force/(eV/Å)  pressure/GPa  cycles
   1  -332.64818    432.877        0.1702        -0.686      10
   2  -332.68661    424.267        0.1715        -0.459      12
   3   -332.7474    419.877        0.0876        -0.339      15
   4  -332.78983    409.138        0.0565         0.037      13
   5   -332.7897    409.184        0.0422         0.017      13
   6  -332.79494    410.785        0.0168         0.002      11
   7  -332.79407    410.622        0.0236        -0.029      11
   8  -332.79569     410.38          0.01          0.01      12

VASP's OSZICAR for AgAuI4, on the final 6×3×2 k-mesh:
       N       E                     dE             d eps       ncg     rms          rms(c)
DAV:   1    -0.332850212146E+03   -0.33285E+03   -0.40297E+00  5316   0.146E+01    0.634E+00
DAV:   2    -0.332806542994E+03    0.43669E-01   -0.31621E-01  6240   0.824E+00    0.508E+00
DAV:   3    -0.332815689404E+03   -0.91464E-02   -0.15041E-01  6172   0.361E+00    0.838E-01
DAV:   4    -0.332808944026E+03    0.67454E-02   -0.43250E-02  5464   0.354E+00    0.380E-01
DAV:   5    -0.332809836286E+03   -0.89226E-03   -0.93353E-03  5408   0.568E-01    0.130E-01
DAV:   6    -0.332809844737E+03   -0.84517E-05   -0.10556E-03  5360   0.534E-01    0.751E-02
DAV:   7    -0.332809866955E+03   -0.22217E-04   -0.19183E-04  5464   0.113E-01    0.453E-02
DAV:   8    -0.332809860928E+03    0.60271E-05   -0.33130E-05  4584   0.883E-02    0.113E-02
DAV:   9    -0.332809859844E+03    0.10841E-05   -0.21591E-05  3960   0.396E-02
   1 F= -.33280986E+03 E0= -.33280986E+03  d E =-.798681E-13

InI3, as DFT relaxed it:
C2/m; a 7.271, b 12.590, c 7.285, α 90.0, β 108.8, γ 90.0
In 4g 0.500 0.333 0.000
I 4i 0.234 0.000 0.248
I 8j 0.249 0.172 0.754
In has 6 I at 2.93 Å.

The relaxation of InI3 on the coarser k-mesh, printed by the script:
step   energy/eV  volume/Å³  force/(eV/Å)  pressure/GPa  cycles
   1  -195.38463    334.538         0.063        -0.377      10
   2  -195.40542    327.879         0.064        -0.227      10
   3   -195.4244    318.262        0.0292        -0.048      10
   4  -195.42483    315.693        0.0087         0.012      10

VASP's OSZICAR for InI3, on the final 4×4×4 k-mesh:
       N       E                     dE             d eps       ncg     rms          rms(c)
DAV:   1    -0.195435599344E+03   -0.19544E+03   -0.25481E+00  4048   0.121E+01    0.428E+00
DAV:   2    -0.195424713394E+03    0.10886E-01   -0.15780E-01  4472   0.520E+00    0.298E+00
DAV:   3    -0.195428723942E+03   -0.40105E-02   -0.62884E-02  4320   0.310E+00    0.450E-01
DAV:   4    -0.195428287135E+03    0.43681E-03   -0.85575E-03  4072   0.847E-01    0.373E-01
DAV:   5    -0.195428350566E+03   -0.63430E-04   -0.75993E-04  4168   0.233E-01    0.262E-01
DAV:   6    -0.195428319097E+03    0.31469E-04   -0.14360E-04  3640   0.155E-01    0.859E-02
DAV:   7    -0.195428316535E+03    0.25620E-05   -0.55266E-05  3712   0.721E-02    0.283E-02
DAV:   8    -0.195428316376E+03    0.15822E-06   -0.24458E-06  2064   0.203E-02
   1 F= -.19542832E+03 E0= -.19542832E+03  d E =-.482110E-14

AuI3, as DFT relaxed it:
P21/c; a 7.258, b 21.960, c 8.707, α 90.0, β 120.5, γ 90.0
Au 4e 0.378 0.289 0.204
Au 4e 0.277 0.463 0.237
I 4e 0.693 0.232 0.196
I 4e 0.181 0.187 0.194
I 4e 0.588 0.107 0.749
I 4e 0.490 0.936 0.776
I 4e 0.967 0.978 0.746
I 4e 0.059 0.142 0.675
Au has 4 I at 2.63–2.70 Å.

The relaxation of AuI3 on the coarser k-mesh, printed by the script:
step   energy/eV  volume/Å³  force/(eV/Å)  pressure/GPa  cycles
   1   -980.4734   1330.533        0.1372        -0.723      15
   2  -980.59037   1304.873        0.1437        -0.652      13
   3  -980.72289    1287.38        0.1352        -0.588      12
   4  -980.84331   1270.296        0.1185        -0.552      11
   5  -980.94968   1251.414        0.1077        -0.466      11
   6  -981.04697   1234.253        0.0846        -0.362      12
   7  -981.12276   1217.575        0.0617        -0.267      12
   8  -981.16688   1199.751        0.0346        -0.095      12
   9  -981.17654    1193.78        0.0194         0.024      11
  10  -981.17735   1196.181        0.0202        -0.007      13

VASP's OSZICAR for AuI3, on the final 4×3×1 k-mesh:
       N       E                     dE             d eps       ncg     rms          rms(c)
DAV:   1    -0.982081571193E+03   -0.98208E+03   -0.17781E+01  4734   0.155E+01    0.759E+00
DAV:   2    -0.981196123623E+03    0.88545E+00   -0.31270E+00  4944   0.176E+01    0.911E+00
DAV:   3    -0.981270967278E+03   -0.74844E-01   -0.84195E-01  4336   0.311E+00    0.715E+00
DAV:   4    -0.981280940437E+03   -0.99732E-02   -0.15493E-01  4880   0.471E+00    0.325E+00
DAV:   5    -0.981265544810E+03    0.15396E-01   -0.46783E-02  4672   0.162E+00    0.148E+00
DAV:   6    -0.981262911550E+03    0.26333E-02   -0.85440E-03  5120   0.483E-01    0.112E+00
DAV:   7    -0.981262395914E+03    0.51564E-03   -0.90804E-04  4976   0.150E-01    0.913E-01
DAV:   8    -0.981260736042E+03    0.16599E-02   -0.12700E-03  4680   0.364E-01    0.637E-01
DAV:   9    -0.981259875474E+03    0.86057E-03   -0.36340E-03  5136   0.499E-01    0.108E-01
DAV:  10    -0.981259939269E+03   -0.63796E-04   -0.57513E-04  4168   0.111E-01    0.600E-02
DAV:  11    -0.981259937640E+03    0.16297E-05   -0.10235E-05  1800   0.238E-02
   1 F= -.98125994E+03 E0= -.98125994E+03  d E =-.443320E-12

LiInI4, as DFT relaxed it:
P-42c; a 6.310, b 6.310, c 12.116, α 90.0, β 90.0, γ 90.0
Li 2e 0.000 0.000 0.000
In 2d 0.000 0.500 0.250
I 8n 0.256 0.263 0.878
Li has 4 I at 2.75 Å; In has 4 I at 2.74 Å.

The relaxation of LiInI4 on the coarser k-mesh, printed by the script:
step   energy/eV  volume/Å³  force/(eV/Å)  pressure/GPa  cycles
   1   -257.6667    509.687        0.0388        -0.266      11
   2  -257.68671    499.548        0.0382        -0.126      12
   3  -257.71238    488.066        0.0197        -0.011      13
   4  -257.72112    482.264         0.014         0.047      13
   5  -257.72159    482.396        0.0033        -0.006      11

VASP's OSZICAR for LiInI4, on the final 4×4×2 k-mesh:
       N       E                     dE             d eps       ncg     rms          rms(c)
DAV:   1    -0.257763369501E+03   -0.25776E+03   -0.23850E+00  2472   0.178E+01    0.378E+00
DAV:   2    -0.257718963141E+03    0.44406E-01   -0.22367E-01  2976   0.108E+01    0.221E+00
DAV:   3    -0.257718326836E+03    0.63630E-03   -0.78106E-02  2992   0.442E+00    0.118E+00
DAV:   4    -0.257722433352E+03   -0.41065E-02   -0.16499E-02  2504   0.121E+00    0.542E-01
DAV:   5    -0.257722552172E+03   -0.11882E-03   -0.24576E-03  3008   0.524E-01    0.306E-01
DAV:   6    -0.257722515781E+03    0.36391E-04   -0.81315E-04  2816   0.463E-01    0.286E-02
DAV:   7    -0.257722549800E+03   -0.34020E-04   -0.20576E-04  2696   0.132E-01    0.412E-02
DAV:   8    -0.257722550036E+03   -0.23567E-06   -0.63278E-06  1560   0.250E-02
   1 F= -.25772255E+03 E0= -.25772255E+03  d E =-.396864E-27

The lowest states of the two searches for AgAuI2, in the potential:
group  atoms  Å³/atom  meV/atom
Cccm      16    31.19       0.0
C2         8    31.57       1.9
Pbcn      16    31.12       2.9
Pbcn      16    31.13       2.9
C2/c      24    31.15       3.0
Ibam       8    30.66       3.1
Pccn      16    30.66       3.1
C2/c      24    31.16       3.4
P-1       16    31.16       3.4
C2        24    31.02       3.5
Cc        24    31.25       4.1
Cc        32    31.04       4.1

The lowest of them:
Cccm; a 12.479, b 12.715, c 6.290, α 90.0, β 90.0, γ 90.0
Ag 8h 0.500 0.799 0.250
Au 4c 0.000 0.000 0.500
Au 4d 0.500 0.000 0.000
I 8l 0.327 0.888 0.500
I 8l 0.629 0.343 0.000
Ag has 4 I at 2.88–2.91 Å; Au has 2 I at 2.57–2.59 Å.

The lowest states of the two searches for LiAuI2, in the potential:
group   atoms  Å³/atom  meV/atom
Ibam        8    31.75       0.0
Ibam        8    31.78       0.0
I-42m       8    32.53       1.9
Aem2        8    29.78       3.0
Fmm2       24    32.54       3.4
Pm         32    32.54       3.4
P1         32    31.69       4.8
Cmme        8    31.80       6.2
P1         24    31.64       6.5
I-42m       8    32.37       7.2
Pccm        8    32.88       9.6
P-421m      8    32.55      13.3

The lowest of them:
Ibam; a 6.805, b 11.026, c 6.771, α 90.0, β 90.0, γ 90.0
Li 4b 0.500 0.000 0.250
Au 4c 0.000 0.000 0.500
I 8j 0.291 0.148 0.000
Li has 4 I at 2.75 Å; Au has 2 I at 2.56 Å.

The lowest states of the two searches for InAuI4, in the potential:
group  atoms  Å³/atom  meV/atom
P-1       12    39.37       0.0
P-1       24    39.05       1.3
P2/c      12    39.37       1.9
C2/c      12    39.45       2.2
P2/c      12    36.30       4.5
P2/c      12    36.30       4.5
P2/c      24    39.48       5.1
I41/a     12    37.87       5.7
C2/c      12    39.52       6.0
P1        12    39.45       6.7
P-1       24    38.42       6.7
P1        24    38.65       6.8

The lowest of them:
P-1; a 6.027, b 7.447, c 11.809, α 81.5, β 75.6, γ 67.2
In 2i 0.247 0.706 0.286
Au 1d 0.500 0.000 0.000
Au 1a 0.000 0.000 0.000
I 2i 0.865 0.358 0.920
I 2i 0.159 0.192 0.547
I 2i 0.349 0.600 0.690
I 2i 0.638 0.955 0.779
In has 4 I at 2.65–2.83 Å; Au has 2 I at 2.57–2.58 Å.

The lowest states of the two searches for AuI, in the potential:
group    atoms  Å³/atom  meV/atom
P42/ncm      8    31.27       0.0
P42/ncm      8    31.27       0.0
P42/ncm     16    31.43       3.0
Cmme         4    31.60       4.1
Cmme         4    31.60       4.1
P-1         32    32.03      12.2
P1          32    32.08      12.8
P1          60    31.42      15.0
P1          32    31.97      16.2
P1          24    32.45      17.2
P1          24    32.39      17.4
P1          24    32.40      17.4

The lowest of them:
P42/ncm (origin choice 1); a 4.271, b 4.271, c 13.713, α 90.0, β 90.0, γ 90.0
Au 4c 0.750 0.250 0.750
I 4e 0.000 0.500 0.905
Au has 2 I at 2.60 Å.

The lowest states of the two searches for InAgAuI5, in the potential:
group  atoms  Å³/atom  meV/atom
P-1       16    37.45       0.0
P1        16    37.81       3.8
Cc        16    37.46       4.8
P1        16    37.05       4.9
P1        16    37.58       5.6
Cc        16    37.59       6.6
P1        16    37.78       7.0
P1        16    37.66       7.2
P-1       16    37.56       8.5
P1        32    37.45       8.6
P1        16    37.61       8.6
P1        16    37.44       9.2

The lowest of them:
P-1; a 7.783, b 8.194, c 10.393, α 74.1, β 70.3, γ 88.0
In 2i 0.936 0.127 0.254
Ag 2i 0.225 0.364 0.786
Au 2i 0.580 0.739 0.008
I 2i 0.284 0.014 0.219
I 2i 0.436 0.501 0.237
I 2i 0.884 0.352 0.410
I 2i 0.885 0.259 0.001
I 2i 0.694 0.854 0.400
In has 4 I at 2.71–2.77 Å; Ag has 4 I at 2.80–2.96 Å; Au has 2 I at 2.56–2.58 Å.

The lowest states of the two searches for LiInAuI5, in the potential:
group  atoms  Å³/atom  meV/atom
P1        16    37.54       0.0
P1        16    37.76       1.6
P1        32    37.52       2.4
P1        32    37.38       2.6
P1        32    37.34       2.9
P1        32    37.39       3.6
P-1       16    37.78       4.7
P1        16    37.94       5.0
P1        16    37.62       5.9
P1         8    37.60       6.4
P1        16    37.91       6.6
P1        32    37.85       7.0

The lowest of them:
P1; a 5.994, b 9.010, c 11.795, α 77.1, β 75.6, γ 89.7
Li 0.605 0.191 0.410
Li 0.413 0.569 0.799
In 0.009 0.377 0.597
In 0.203 0.003 0.216
Au 0.059 0.777 0.996
Au 0.563 0.781 0.992
I 0.454 0.744 0.224
I 0.676 0.827 0.763
I 0.658 0.306 0.800
I 0.269 0.628 0.587
I 0.052 0.493 0.997
I 0.870 0.444 0.388
I 0.472 0.251 0.197
I 0.254 0.120 0.611
I 0.847 0.929 0.414
I 0.057 0.061 0.006
Li has 4 I at 2.71–2.79 Å; In has 4 I at 2.70–2.77 Å; Au has 2 I at 2.56–2.59 Å.
